# Phonons of S10 in DFT: Rb9Ca5Sn4H27

Calculated with VASP (r²SCAN+rVV10) and phonopy.

## The displacements

| Run | Atom | Displacement (Å) | Energy above the undisplaced cell (meV) | Restoring force over displacement (eV/Å²) | Electronic steps |
| --- | --- | --- | --- | --- | --- |
| 1 | H 1 | −0.0068 −0.0188 0.0000 | 4.44 | 23.627 | 20 |
| 2 | H 1 | −0.0200 −0.0000 −0.0000 | 1.38 | 7.492 | 22 |
| 3 | H 1 | 0.0002 0.0045 −0.0195 | 0.70 | 4.095 | 21 |
| 4 | H 3 | −0.0068 −0.0188 0.0000 | 0.44 | 2.012 | 20 |
| 5 | H 3 | −0.0200 −0.0000 −0.0000 | 1.84 | 9.244 | 5 |
| 6 | H 3 | 0.0002 0.0045 −0.0195 | 0.36 | 1.847 | 21 |
| 7 | H 5 | −0.0068 −0.0188 0.0000 | 0.29 | 1.506 | 5 |
| 8 | H 5 | −0.0200 −0.0000 −0.0000 | 0.23 | 1.184 | 20 |
| 9 | H 5 | 0.0002 0.0045 −0.0195 | 0.65 | 3.197 | 20 |
| 10 | H 7 | −0.0068 −0.0188 0.0000 | 0.32 | 1.470 | 20 |
| 11 | H 7 | −0.0200 −0.0000 −0.0000 | 1.07 | 5.304 | 22 |
| 12 | H 7 | 0.0002 0.0045 −0.0195 | 0.75 | 3.786 | 20 |
| 13 | H 9 | −0.0068 −0.0188 0.0000 | 0.24 | 1.059 | 19 |
| 14 | H 9 | −0.0200 −0.0000 −0.0000 | 1.31 | 5.958 | 20 |
| 15 | H 9 | 0.0002 0.0045 −0.0195 | 0.60 | 3.381 | 30 |
| 16 | H 11 | −0.0068 −0.0188 0.0000 | 4.96 | 26.111 | 21 |
| 17 | H 11 | −0.0200 −0.0000 −0.0000 | 0.11 | 0.510 | 21 |
| 18 | H 11 | 0.0002 0.0045 −0.0195 | 2.02 | 8.858 | 25 |
| 19 | H 13 | −0.0068 −0.0188 0.0000 | 0.26 | 1.269 | 29 |
| 20 | H 13 | −0.0200 −0.0000 −0.0000 | 1.79 | 8.895 | 21 |
| 21 | H 13 | 0.0002 0.0045 −0.0195 | 0.31 | 1.566 | 20 |
| 22 | H 15 | −0.0068 −0.0188 0.0000 | 0.34 | 1.751 | 20 |
| 23 | H 15 | −0.0200 −0.0000 −0.0000 | 0.29 | 1.580 | 20 |
| 24 | H 15 | 0.0002 0.0045 −0.0195 | 1.63 | 8.082 | 21 |
| 25 | H 17 | −0.0068 −0.0188 0.0000 | 0.26 | 1.319 | 20 |
| 26 | H 17 | −0.0200 −0.0000 −0.0000 | 0.11 | 0.670 | 21 |
| 27 | H 17 | 0.0002 0.0045 −0.0195 | 0.38 | 1.977 | 21 |
| 28 | H 19 | −0.0068 −0.0188 0.0000 | 0.74 | 3.703 | 21 |
| 29 | H 19 | −0.0200 −0.0000 −0.0000 | 0.67 | 3.300 | 21 |
| 30 | H 19 | 0.0002 0.0045 −0.0195 | 0.29 | 1.565 | 20 |
| 31 | H 21 | −0.0068 −0.0188 0.0000 | 0.34 | 1.700 | 20 |
| 32 | H 21 | −0.0200 −0.0000 −0.0000 | 0.53 | 2.713 | 20 |
| 33 | H 21 | 0.0002 0.0045 −0.0195 | 0.55 | 2.777 | 27 |
| 34 | H 23 | −0.0068 −0.0188 0.0000 | 0.25 | 1.311 | 19 |
| 35 | H 23 | −0.0200 −0.0000 −0.0000 | 0.87 | 4.509 | 20 |
| 36 | H 23 | 0.0002 0.0045 −0.0195 | 1.01 | 5.003 | 24 |
| 37 | H 25 | −0.0068 −0.0188 0.0000 | 0.53 | 2.655 | 21 |
| 38 | H 25 | −0.0200 −0.0000 −0.0000 | 0.48 | 2.629 | 19 |
| 39 | H 25 | 0.0002 0.0045 −0.0195 | 0.47 | 2.285 | 20 |
| 40 | H 27 | −0.0068 −0.0188 0.0000 | 4.69 | 21.767 | 20 |
| 41 | H 27 | −0.0200 −0.0000 −0.0000 | 1.73 | 7.988 | 21 |
| 42 | H 27 | 0.0002 0.0045 −0.0195 | 1.17 | 5.146 | 20 |
| 43 | H 29 | −0.0068 −0.0188 0.0000 | 0.61 | 3.137 | 20 |
| 44 | H 29 | −0.0200 −0.0000 −0.0000 | 0.78 | 3.902 | 5 |
| 45 | H 29 | 0.0002 0.0045 −0.0195 | 0.54 | 2.701 | 20 |
| 46 | H 31 | −0.0068 −0.0188 0.0000 | 0.50 | 2.510 | 19 |
| 47 | H 31 | −0.0200 −0.0000 −0.0000 | 0.67 | 3.311 | 21 |
| 48 | H 31 | 0.0002 0.0045 −0.0195 | 0.54 | 2.721 | 21 |
| 49 | H 33 | −0.0068 −0.0188 0.0000 | 0.50 | 2.445 | 21 |
| 50 | H 33 | −0.0200 −0.0000 −0.0000 | 0.19 | 0.973 | 21 |
| 51 | H 33 | 0.0002 0.0045 −0.0195 | 0.38 | 1.919 | 20 |
| 52 | H 35 | −0.0068 −0.0188 0.0000 | 0.26 | 1.291 | 23 |
| 53 | H 35 | −0.0200 −0.0000 −0.0000 | 0.25 | 1.227 | 22 |
| 54 | H 35 | 0.0002 0.0045 −0.0195 | 0.46 | 2.267 | 20 |
| 55 | H 37 | −0.0068 −0.0188 0.0000 | 5.99 | 28.622 | 20 |
| 56 | H 37 | −0.0200 −0.0000 −0.0000 | 0.14 | 0.531 | 21 |
| 57 | H 37 | 0.0002 0.0045 −0.0195 | 1.65 | 9.306 | 20 |
| 58 | H 39 | −0.0068 −0.0188 0.0000 | 0.94 | 4.731 | 23 |
| 59 | H 39 | −0.0200 −0.0000 −0.0000 | 0.70 | 3.573 | 20 |
| 60 | H 39 | 0.0002 0.0045 −0.0195 | 0.58 | 2.894 | 5 |
| 61 | H 41 | −0.0068 −0.0188 0.0000 | 0.39 | 1.962 | 20 |
| 62 | H 41 | −0.0200 −0.0000 −0.0000 | 0.37 | 1.787 | 22 |
| 63 | H 41 | 0.0002 0.0045 −0.0195 | 0.52 | 2.596 | 21 |
| 64 | H 43 | −0.0068 −0.0188 0.0000 | 0.22 | 1.214 | 21 |
| 65 | H 43 | −0.0200 −0.0000 −0.0000 | 0.27 | 1.431 | 33 |
| 66 | H 43 | 0.0002 0.0045 −0.0195 | 1.53 | 7.737 | 19 |
| 67 | H 45 | −0.0068 −0.0188 0.0000 | 0.53 | 2.560 | 35 |
| 68 | H 45 | −0.0200 −0.0000 −0.0000 | 0.19 | 1.019 | 25 |
| 69 | H 45 | 0.0002 0.0045 −0.0195 | 0.46 | 2.281 | 20 |
| 70 | H 47 | −0.0068 −0.0188 0.0000 | 0.49 | 2.476 | 21 |
| 71 | H 47 | −0.0200 −0.0000 −0.0000 | 0.58 | 3.088 | 24 |
| 72 | H 47 | 0.0002 0.0045 −0.0195 | 0.27 | 1.420 | 20 |
| 73 | H 49 | −0.0068 −0.0188 0.0000 | 0.45 | 2.299 | 24 |
| 74 | H 49 | −0.0200 −0.0000 −0.0000 | 0.47 | 2.360 | 22 |
| 75 | H 49 | 0.0002 0.0045 −0.0195 | 0.38 | 1.854 | 5 |
| 76 | H 51 | −0.0068 −0.0188 0.0000 | 0.72 | 3.618 | 20 |
| 77 | H 51 | −0.0200 −0.0000 −0.0000 | 0.63 | 3.164 | 21 |
| 78 | H 51 | 0.0002 0.0045 −0.0195 | 0.50 | 2.502 | 20 |
| 79 | H 53 | −0.0068 −0.0188 0.0000 | 0.37 | 1.940 | 23 |
| 80 | H 53 | −0.0200 −0.0000 −0.0000 | 0.90 | 4.826 | 20 |
| 81 | H 53 | 0.0002 0.0045 −0.0195 | 0.94 | 5.227 | 5 |
| 82 | Ca 55 | −0.0068 −0.0188 0.0000 | 1.40 | 7.117 | 31 |
| 83 | Ca 55 | −0.0200 −0.0000 −0.0000 | 1.41 | 7.062 | 5 |
| 84 | Ca 55 | 0.0002 0.0045 −0.0195 | 1.32 | 6.607 | 20 |
| 85 | Ca 57 | −0.0068 −0.0188 0.0000 | 1.52 | 7.668 | 19 |
| 86 | Ca 57 | −0.0200 −0.0000 −0.0000 | 1.69 | 8.530 | 21 |
| 87 | Ca 57 | 0.0002 0.0045 −0.0195 | 1.26 | 6.326 | 24 |
| 88 | Ca 59 | −0.0068 −0.0188 0.0000 | 1.60 | 7.985 | 23 |
| 89 | Ca 59 | −0.0200 −0.0000 −0.0000 | 1.73 | 8.591 | 20 |
| 90 | Ca 59 | 0.0002 0.0045 −0.0195 | 1.35 | 6.860 | 20 |
| 91 | Ca 61 | −0.0068 −0.0188 0.0000 | 1.80 | 8.974 | 24 |
| 92 | Ca 61 | −0.0200 −0.0000 −0.0000 | 1.02 | 4.999 | 20 |
| 93 | Ca 61 | 0.0002 0.0045 −0.0195 | 0.95 | 4.804 | 21 |
| 94 | Ca 63 | −0.0068 −0.0188 0.0000 | 1.26 | 6.273 | 21 |
| 95 | Ca 63 | −0.0200 −0.0000 −0.0000 | 1.43 | 7.145 | 20 |
| 96 | Ca 63 | 0.0002 0.0045 −0.0195 | 1.26 | 6.244 | 19 |
| 97 | Rb 65 | −0.0068 −0.0188 0.0000 | 0.23 | 1.239 | 21 |
| 98 | Rb 65 | −0.0200 −0.0000 −0.0000 | 0.36 | 1.751 | 20 |
| 99 | Rb 65 | 0.0002 0.0045 −0.0195 | 0.34 | 1.671 | 21 |
| 100 | Rb 67 | −0.0068 −0.0188 0.0000 | 0.32 | 1.568 | 22 |
| 101 | Rb 67 | −0.0200 −0.0000 −0.0000 | 0.28 | 1.390 | 20 |
| 102 | Rb 67 | 0.0002 0.0045 −0.0195 | 0.18 | 0.982 | 5 |
| 103 | Rb 69 | −0.0068 −0.0188 0.0000 | 0.32 | 1.481 | 21 |
| 104 | Rb 69 | −0.0200 −0.0000 −0.0000 | 0.42 | 2.054 | 21 |
| 105 | Rb 69 | 0.0002 0.0045 −0.0195 | 0.42 | 2.255 | 20 |
| 106 | Rb 71 | −0.0068 −0.0188 0.0000 | 0.39 | 2.070 | 21 |
| 107 | Rb 71 | −0.0200 −0.0000 −0.0000 | 0.31 | 1.551 | 21 |
| 108 | Rb 71 | 0.0002 0.0045 −0.0195 | 0.44 | 2.352 | 23 |
| 109 | Rb 73 | −0.0068 −0.0188 0.0000 | 0.38 | 1.908 | 20 |
| 110 | Rb 73 | −0.0200 −0.0000 −0.0000 | 0.31 | 1.549 | 21 |
| 111 | Rb 73 | 0.0002 0.0045 −0.0195 | 0.48 | 2.534 | 21 |
| 112 | Rb 75 | −0.0068 −0.0188 0.0000 | 0.27 | 1.323 | 19 |
| 113 | Rb 75 | −0.0200 −0.0000 −0.0000 | 0.24 | 1.424 | 23 |
| 114 | Rb 75 | 0.0002 0.0045 −0.0195 | 0.35 | 1.718 | 21 |
| 115 | Rb 77 | −0.0068 −0.0188 0.0000 | 0.29 | 1.473 | 24 |
| 116 | Rb 77 | −0.0200 −0.0000 −0.0000 | 0.17 | 0.854 | 20 |
| 117 | Rb 77 | 0.0002 0.0045 −0.0195 | 0.24 | 1.144 | 19 |
| 118 | Rb 79 | −0.0068 −0.0188 0.0000 | 0.10 | 0.606 | 22 |
| 119 | Rb 79 | −0.0200 −0.0000 −0.0000 | 0.34 | 1.708 | 21 |
| 120 | Rb 79 | 0.0002 0.0045 −0.0195 | 0.33 | 1.787 | 38 |
| 121 | Rb 81 | −0.0068 −0.0188 0.0000 | 0.28 | 1.331 | 20 |
| 122 | Rb 81 | −0.0200 −0.0000 −0.0000 | 0.29 | 1.375 | 20 |
| 123 | Rb 81 | 0.0002 0.0045 −0.0195 | 0.33 | 1.613 | 22 |
| 124 | Sn 83 | −0.0068 −0.0188 0.0000 | 1.30 | 6.713 | 21 |
| 125 | Sn 83 | −0.0200 −0.0000 −0.0000 | 2.28 | 11.175 | 21 |
| 126 | Sn 83 | 0.0002 0.0045 −0.0195 | 2.13 | 10.624 | 20 |
| 127 | Sn 85 | −0.0068 −0.0188 0.0000 | 1.15 | 5.559 | 20 |
| 128 | Sn 85 | −0.0200 −0.0000 −0.0000 | 1.83 | 9.293 | 21 |
| 129 | Sn 85 | 0.0002 0.0045 −0.0195 | 2.23 | 11.454 | 20 |
| 130 | Sn 87 | −0.0068 −0.0188 0.0000 | 1.34 | 6.751 | 5 |
| 131 | Sn 87 | −0.0200 −0.0000 −0.0000 | 2.20 | 10.962 | 19 |
| 132 | Sn 87 | 0.0002 0.0045 −0.0195 | 1.73 | 8.675 | 21 |
| 133 | Sn 89 | −0.0068 −0.0188 0.0000 | 1.36 | 7.098 | 21 |
| 134 | Sn 89 | −0.0200 −0.0000 −0.0000 | 2.17 | 11.020 | 21 |
| 135 | Sn 89 | 0.0002 0.0045 −0.0195 | 2.20 | 10.423 | 20 |
| 136 | H 1 | 0.0068 0.0188 −0.0000 | 4.64 | 21.945 | 20 |
| 137 | H 1 | 0.0200 0.0000 0.0000 | 1.71 | 8.012 | 30 |
| 138 | H 1 | −0.0002 −0.0045 0.0195 | 1.05 | 4.714 | 21 |
| 139 | H 3 | 0.0068 0.0188 −0.0000 | 0.37 | 2.085 | 23 |
| 140 | H 3 | 0.0200 0.0000 0.0000 | 1.69 | 8.537 | 19 |
| 141 | H 3 | −0.0002 −0.0045 0.0195 | 0.40 | 1.880 | 21 |
| 142 | H 5 | 0.0068 0.0188 −0.0000 | 0.32 | 1.526 | 20 |
| 143 | H 5 | 0.0200 0.0000 0.0000 | 0.25 | 1.194 | 20 |
| 144 | H 5 | −0.0002 −0.0045 0.0195 | 0.66 | 3.375 | 19 |
| 146 | H 7 | 0.0200 0.0000 0.0000 | 1.08 | 5.549 | 20 |
| 147 | H 7 | −0.0002 −0.0045 0.0195 | 0.79 | 3.897 | 21 |
| 148 | H 9 | 0.0068 0.0188 −0.0000 | 0.16 | 1.026 | 24 |
| 149 | H 9 | 0.0200 0.0000 0.0000 | 1.13 | 6.262 | 19 |
| 150 | H 9 | −0.0002 −0.0045 0.0195 | 0.76 | 3.362 | 20 |
| 151 | H 11 | 0.0068 0.0188 −0.0000 | 6.05 | 28.933 | 21 |
| 152 | H 11 | 0.0200 0.0000 0.0000 | 0.04 | 0.387 | 39 |
| 153 | H 11 | −0.0002 −0.0045 0.0195 | 1.58 | 9.254 | 21 |
| 154 | H 13 | 0.0068 0.0188 −0.0000 | 0.27 | 1.328 | 22 |
| 155 | H 13 | 0.0200 0.0000 0.0000 | 1.63 | 8.189 | 21 |
| 156 | H 13 | −0.0002 −0.0045 0.0195 | 0.32 | 1.531 | 26 |
| 157 | H 15 | 0.0068 0.0188 −0.0000 | 0.37 | 1.820 | 21 |
| 158 | H 15 | 0.0200 0.0000 0.0000 | 0.35 | 1.634 | 20 |
| 159 | H 15 | −0.0002 −0.0045 0.0195 | 1.72 | 8.755 | 20 |
| 160 | H 17 | 0.0068 0.0188 −0.0000 | 0.27 | 1.279 | 20 |
| 161 | H 17 | 0.0200 0.0000 0.0000 | 0.15 | 0.669 | 20 |
| 162 | H 17 | −0.0002 −0.0045 0.0195 | 0.41 | 1.969 | 20 |
| 163 | H 19 | 0.0068 0.0188 −0.0000 | 0.72 | 3.667 | 21 |
| 164 | H 19 | 0.0200 0.0000 0.0000 | 0.68 | 3.461 | 19 |
| 165 | H 19 | −0.0002 −0.0045 0.0195 | 0.31 | 1.589 | 20 |
| 166 | H 21 | 0.0068 0.0188 −0.0000 | 0.34 | 1.698 | 20 |
| 167 | H 21 | 0.0200 0.0000 0.0000 | 0.54 | 2.709 | 21 |
| 168 | H 21 | −0.0002 −0.0045 0.0195 | 0.56 | 2.746 | 19 |
| 169 | H 23 | 0.0068 0.0188 −0.0000 | 0.30 | 1.358 | 22 |
| 170 | H 23 | 0.0200 0.0000 0.0000 | 0.90 | 4.396 | 21 |
| 171 | H 23 | −0.0002 −0.0045 0.0195 | 1.03 | 5.221 | 21 |
| 172 | H 25 | 0.0068 0.0188 −0.0000 | 0.52 | 2.654 | 5 |
| 173 | H 25 | 0.0200 0.0000 0.0000 | 0.54 | 2.638 | 27 |
| 174 | H 25 | −0.0002 −0.0045 0.0195 | 0.46 | 2.328 | 21 |
| 175 | H 27 | 0.0068 0.0188 −0.0000 | 4.36 | 23.466 | 20 |
| 176 | H 27 | 0.0200 0.0000 0.0000 | 1.34 | 7.459 | 21 |
| 177 | H 27 | −0.0002 −0.0045 0.0195 | 0.77 | 4.534 | 21 |
| 178 | H 29 | 0.0068 0.0188 −0.0000 | 0.63 | 3.145 | 21 |
| 179 | H 29 | 0.0200 0.0000 0.0000 | 0.76 | 3.788 | 20 |
| 180 | H 29 | −0.0002 −0.0045 0.0195 | 0.53 | 2.675 | 30 |
| 181 | H 31 | 0.0068 0.0188 −0.0000 | 0.48 | 2.530 | 20 |
| 182 | H 31 | 0.0200 0.0000 0.0000 | 0.66 | 3.317 | 21 |
| 183 | H 31 | −0.0002 −0.0045 0.0195 | 0.54 | 2.685 | 20 |
| 184 | H 33 | 0.0068 0.0188 −0.0000 | 0.44 | 2.406 | 21 |
| 185 | H 33 | 0.0200 0.0000 0.0000 | 0.19 | 0.976 | 21 |
| 186 | H 33 | −0.0002 −0.0045 0.0195 | 0.36 | 1.860 | 33 |
| 187 | H 35 | 0.0068 0.0188 −0.0000 | 0.26 | 1.281 | 21 |
| 188 | H 35 | 0.0200 0.0000 0.0000 | 0.24 | 1.222 | 19 |
| 189 | H 35 | −0.0002 −0.0045 0.0195 | 0.47 | 2.337 | 19 |
| 190 | H 37 | 0.0068 0.0188 −0.0000 | 4.88 | 25.787 | 21 |
| 191 | H 37 | 0.0200 0.0000 0.0000 | 0.10 | 0.674 | 20 |
| 192 | H 37 | −0.0002 −0.0045 0.0195 | 1.99 | 8.920 | 20 |
| 193 | H 39 | 0.0068 0.0188 −0.0000 | 0.98 | 4.890 | 21 |
| 194 | H 39 | 0.0200 0.0000 0.0000 | 0.68 | 3.380 | 20 |
| 195 | H 39 | −0.0002 −0.0045 0.0195 | 0.59 | 2.974 | 21 |
| 196 | H 41 | 0.0068 0.0188 −0.0000 | 0.40 | 1.983 | 20 |
| 197 | H 41 | 0.0200 0.0000 0.0000 | 0.35 | 1.695 | 20 |
| 198 | H 41 | −0.0002 −0.0045 0.0195 | 0.51 | 2.560 | 19 |
| 199 | H 43 | 0.0068 0.0188 −0.0000 | 0.25 | 1.247 | 18 |
| 200 | H 43 | 0.0200 0.0000 0.0000 | 0.32 | 1.475 | 29 |
| 201 | H 43 | −0.0002 −0.0045 0.0195 | 1.42 | 7.185 | 94 |
| 202 | H 45 | 0.0068 0.0188 −0.0000 | 0.53 | 2.616 | 21 |
| 203 | H 45 | 0.0200 0.0000 0.0000 | 0.21 | 0.991 | 19 |
| 204 | H 45 | −0.0002 −0.0045 0.0195 | 0.46 | 2.255 | 21 |
| 205 | H 47 | 0.0068 0.0188 −0.0000 | 0.44 | 2.368 | 21 |
| 206 | H 47 | 0.0200 0.0000 0.0000 | 0.62 | 3.063 | 20 |
| 207 | H 47 | −0.0002 −0.0045 0.0195 | 0.31 | 1.450 | 21 |
| 208 | H 49 | 0.0068 0.0188 −0.0000 | 0.48 | 2.402 | 21 |
| 209 | H 49 | 0.0200 0.0000 0.0000 | 0.49 | 2.375 | 19 |
| 210 | H 49 | −0.0002 −0.0045 0.0195 | 0.37 | 1.879 | 20 |
| 211 | H 51 | 0.0068 0.0188 −0.0000 | 0.71 | 3.498 | 20 |
| 212 | H 51 | 0.0200 0.0000 0.0000 | 0.67 | 3.353 | 21 |
| 213 | H 51 | −0.0002 −0.0045 0.0195 | 0.50 | 2.507 | 20 |
| 214 | H 53 | 0.0068 0.0188 −0.0000 | 0.41 | 1.996 | 23 |
| 215 | H 53 | 0.0200 0.0000 0.0000 | 1.01 | 4.695 | 19 |
| 216 | H 53 | −0.0002 −0.0045 0.0195 | 1.10 | 5.070 | 21 |
| 217 | Ca 55 | 0.0068 0.0188 −0.0000 | 1.40 | 6.996 | 58 |
| 218 | Ca 55 | 0.0200 0.0000 0.0000 | 1.40 | 6.963 | 20 |
| 219 | Ca 55 | −0.0002 −0.0045 0.0195 | 1.28 | 6.442 | 21 |
| 220 | Ca 57 | 0.0068 0.0188 −0.0000 | 1.52 | 7.589 | 20 |
| 221 | Ca 57 | 0.0200 0.0000 0.0000 | 1.70 | 8.408 | 21 |
| 222 | Ca 57 | −0.0002 −0.0045 0.0195 | 1.27 | 6.251 | 21 |
| 223 | Ca 59 | 0.0068 0.0188 −0.0000 | 1.62 | 8.041 | 24 |
| 224 | Ca 59 | 0.0200 0.0000 0.0000 | 1.70 | 8.673 | 34 |
| 225 | Ca 59 | −0.0002 −0.0045 0.0195 | 1.36 | 6.772 | 20 |
| 226 | Ca 61 | 0.0068 0.0188 −0.0000 | 1.79 | 8.917 | 21 |
| 227 | Ca 61 | 0.0200 0.0000 0.0000 | 1.01 | 5.116 | 20 |
| 228 | Ca 61 | −0.0002 −0.0045 0.0195 | 0.96 | 4.831 | 21 |
| 229 | Ca 63 | 0.0068 0.0188 −0.0000 | 1.27 | 6.357 | 22 |
| 230 | Ca 63 | 0.0200 0.0000 0.0000 | 1.46 | 7.313 | 27 |
| 231 | Ca 63 | −0.0002 −0.0045 0.0195 | 1.23 | 6.214 | 21 |
| 232 | Rb 65 | 0.0068 0.0188 −0.0000 | 0.25 | 1.220 | 22 |
| 233 | Rb 65 | 0.0200 0.0000 0.0000 | 0.36 | 1.758 | 20 |
| 234 | Rb 65 | −0.0002 −0.0045 0.0195 | 0.33 | 1.667 | 19 |
| 235 | Rb 67 | 0.0068 0.0188 −0.0000 | 0.30 | 1.549 | 24 |
| 236 | Rb 67 | 0.0200 0.0000 0.0000 | 0.28 | 1.387 | 20 |
| 237 | Rb 67 | −0.0002 −0.0045 0.0195 | 0.21 | 1.037 | 23 |
| 238 | Rb 69 | 0.0068 0.0188 −0.0000 | 0.30 | 1.569 | 21 |
| 239 | Rb 69 | 0.0200 0.0000 0.0000 | 0.38 | 2.078 | 39 |
| 240 | Rb 69 | −0.0002 −0.0045 0.0195 | 0.44 | 2.148 | 21 |
| 241 | Rb 71 | 0.0068 0.0188 −0.0000 | 0.40 | 2.134 | 20 |
| 242 | Rb 71 | 0.0200 0.0000 0.0000 | 0.30 | 1.559 | 21 |
| 243 | Rb 71 | −0.0002 −0.0045 0.0195 | 0.47 | 2.287 | 20 |
| 244 | Rb 73 | 0.0068 0.0188 −0.0000 | 0.37 | 1.872 | 20 |
| 245 | Rb 73 | 0.0200 0.0000 0.0000 | 0.30 | 1.528 | 24 |
| 246 | Rb 73 | −0.0002 −0.0045 0.0195 | 0.50 | 2.536 | 21 |
| 247 | Rb 75 | 0.0068 0.0188 −0.0000 | 0.26 | 1.302 | 31 |
| 248 | Rb 75 | 0.0200 0.0000 0.0000 | 0.28 | 1.456 | 21 |
| 249 | Rb 75 | −0.0002 −0.0045 0.0195 | 0.31 | 1.592 | 30 |
| 250 | Rb 77 | 0.0068 0.0188 −0.0000 | 0.29 | 1.499 | 21 |
| 251 | Rb 77 | 0.0200 0.0000 0.0000 | 0.17 | 0.874 | 5 |
| 252 | Rb 77 | −0.0002 −0.0045 0.0195 | 0.20 | 1.176 | 20 |
| 253 | Rb 79 | 0.0068 0.0188 −0.0000 | 0.13 | 0.624 | 20 |
| 254 | Rb 79 | 0.0200 0.0000 0.0000 | 0.34 | 1.708 | 21 |
| 255 | Rb 79 | −0.0002 −0.0045 0.0195 | 0.38 | 1.830 | 20 |
| 256 | Rb 81 | 0.0068 0.0188 −0.0000 | 0.26 | 1.317 | 22 |
| 257 | Rb 81 | 0.0200 0.0000 0.0000 | 0.27 | 1.390 | 20 |
| 258 | Rb 81 | −0.0002 −0.0045 0.0195 | 0.33 | 1.686 | 22 |
| 259 | Sn 83 | 0.0068 0.0188 −0.0000 | 1.31 | 6.419 | 20 |
| 260 | Sn 83 | 0.0200 0.0000 0.0000 | 2.34 | 11.923 | 21 |
| 261 | Sn 83 | −0.0002 −0.0045 0.0195 | 1.95 | 9.885 | 20 |
| 262 | Sn 85 | 0.0068 0.0188 −0.0000 | 1.12 | 5.751 | 28 |
| 263 | Sn 85 | 0.0200 0.0000 0.0000 | 1.87 | 9.219 | 20 |
| 264 | Sn 85 | −0.0002 −0.0045 0.0195 | 2.25 | 10.919 | 20 |
| 265 | Sn 87 | 0.0068 0.0188 −0.0000 | 1.38 | 6.895 | 20 |
| 266 | Sn 87 | 0.0200 0.0000 0.0000 | 2.34 | 11.675 | 20 |
| 267 | Sn 87 | −0.0002 −0.0045 0.0195 | 1.85 | 9.124 | 20 |
| 268 | Sn 89 | 0.0068 0.0188 −0.0000 | 1.38 | 6.902 | 38 |
| 269 | Sn 89 | 0.0200 0.0000 0.0000 | 2.20 | 10.895 | 19 |
| 270 | Sn 89 | −0.0002 −0.0045 0.0195 | 2.00 | 10.449 | 20 |

## The run that the report quotes

```
DAV:  15    -0.809174930588E+03   -0.45255E-04   -0.33906E-04  4712   0.909E-02    0.124E-01
DAV:  16    -0.809174957563E+03   -0.26975E-04   -0.20904E-04  4688   0.631E-02    0.412E-02
DAV:  17    -0.809174976004E+03   -0.18441E-04   -0.12980E-04  4160   0.547E-02    0.410E-02
DAV:  18    -0.809174986479E+03   -0.10475E-04   -0.76365E-05  3368   0.398E-02    0.417E-02
DAV:  19    -0.809174993559E+03   -0.70800E-05   -0.47011E-05  3056   0.349E-02    0.848E-03
DAV:  20    -0.809174996498E+03   -0.29395E-05   -0.29326E-05  2792   0.263E-02    0.620E-03
DAV:  21    -0.809174998289E+03   -0.17905E-05   -0.18640E-05  2624   0.248E-02
   1 F= -.80917500E+03 E0= -.80917500E+03  d E =-.184201E-37
```

```
  FREE ENERGIE OF THE ION-ELECTRON SYSTEM (eV)
  ---------------------------------------------------
  free  energy   TOTEN  =      -809.17499829 eV

  energy  without entropy=     -809.17499829  energy(sigma->0) =     -809.17499829
 POSITION                                       TOTAL-FORCE (eV/Angst)
 -----------------------------------------------------------------------------------
    -10.63670     -4.25741    -11.13734        -0.006654     -0.009081     -0.009084
     -4.68824     -4.24409    -11.12798        -0.006436     -0.008816     -0.009030
    -11.20558     -2.27969    -15.98319         0.001514      0.001386     -0.000768
     -5.25712     -2.26636    -15.97383         0.001494      0.001369     -0.000757
     -3.87123      2.01747     -9.03335        -0.000361     -0.000398      0.000482
     -9.81969      2.00415     -9.04271        -0.000146      0.000766      0.000083
     -5.37664     -0.39815     -0.74311        -0.000238      0.001322     -0.000625
    -11.32510     -0.41147     -0.75247        -0.000174      0.001180     -0.000485
     -2.36126      1.44186    -11.94113         0.004797     -0.000509     -0.003392
     -8.30972      1.42853    -11.95049         0.004920     -0.000261     -0.003367
    -13.68396     -5.39980    -11.43826        -0.028932     -0.623424      0.207589
     -7.74230     -5.40528    -11.42888         0.001843     -0.019640      0.008024
    -11.25382     -1.96790    -12.96771         0.002592     -0.000409      0.000093
     -5.30536     -1.95457    -12.95835         0.002148     -0.000482      0.000043
    -12.85917     -5.85163     -0.84221        -0.001299     -0.000381     -0.000221
     -6.91071     -5.83830     -0.83285        -0.001426     -0.000282      0.000054
     -4.08526     -3.65128     -0.54548        -0.001071      0.000199     -0.000509
    -10.03372     -3.66460     -0.55484        -0.000997      0.000136     -0.000513
    -12.24554     -6.19935     -5.77514        -0.000004     -0.000199      0.000187
     -6.29708     -6.18603     -5.76578         0.000027     -0.000201      0.000240
    -11.53189     -5.03839     -3.48840        -0.000081     -0.000192      0.000191
     -5.58343     -5.02506     -3.47904        -0.000085     -0.000202      0.000239
     -2.83850     -0.45220     -0.91194        -0.001174     -0.000159     -0.000234
     -8.78696     -0.46553     -0.92129        -0.001175     -0.000203     -0.000185
     -2.73670     -4.69436     -6.54037        -0.000341      0.000209      0.000015
     -8.68516     -4.70769     -6.54973        -0.000381      0.000180      0.000162
    -10.98958     -4.79251    -11.53390         0.008476      0.011938      0.010972
     -5.04112     -4.77918    -11.52454         0.008136      0.011711      0.010849
    -10.95340     -3.62103     -5.68022        -0.000175     -0.000081      0.000059
     -5.00494     -3.60771     -5.67087        -0.000100     -0.000083      0.000078
     -2.66442     -5.05853     -3.63887        -0.000047     -0.000107     -0.000098
     -8.61288     -5.07185     -3.64823        -0.000034     -0.000113     -0.000059
     -1.14362     -2.12139     -3.83813         0.000005     -0.000039     -0.000193
     -7.09208     -2.13471     -3.84749         0.000020     -0.000043     -0.000149
     -3.85874     -3.33398     -9.04819         0.000518     -0.000519     -0.000406
     -9.80720     -3.34730     -9.05755        -0.000162     -0.000374     -0.000091
    -13.65108     -4.70384    -11.67188         0.030538      0.612008     -0.201499
     -7.70262     -4.69051    -11.66252         0.001586      0.018737     -0.005249
     -1.54787     -2.55478     -6.44768         0.000033     -0.000149     -0.000324
     -7.49633     -2.56811     -6.45704         0.000007     -0.000058     -0.000149
     -4.31673     -0.63451     -5.36640        -0.000253     -0.000313     -0.000035
    -10.26519     -0.64783     -5.37576        -0.000276     -0.000271     -0.000039
    -12.68195     -1.66027    -10.85658        -0.001279     -0.000132      0.001196
     -6.73349     -1.64694    -10.84722        -0.001145      0.000825      0.000802
    -10.14014     -7.79657     -4.03248        -0.000531     -0.000016      0.000156
     -4.19168     -7.78325     -4.02312        -0.000532     -0.000018      0.000157
     -2.47687     -0.42994     -7.42574        -0.000115     -0.000089     -0.000854
     -8.42533     -0.44327     -7.43510        -0.000124      0.000008     -0.000872
    -11.20714     -0.89699     -7.72432        -0.000622     -0.000153      0.000469
     -5.25868     -0.88366     -7.71497        -0.000574     -0.000172      0.000421
     -0.29601      1.37742     -6.57262        -0.000449     -0.000135     -0.000188
     -6.24447      1.36410     -6.58198        -0.000496     -0.000141     -0.000206
    -11.69959      1.32679    -11.69684        -0.003050      0.001868     -0.004404
     -5.75113      1.34011    -11.68748        -0.002866      0.000356     -0.003617
     -4.10656      1.04257     -7.05848        -0.000298     -0.000578      0.000797
    -10.05502      1.02925     -7.06784        -0.000293     -0.000883      0.000568
    -10.12637     -5.78609     -5.15040        -0.000174      0.000833      0.001527
     -4.17791     -5.77277     -5.14104        -0.000593      0.000810      0.001815
    -13.01084     -4.15562     -4.98242         0.000300     -0.000780      0.000423
     -7.06238     -4.14230     -4.97306         0.000112     -0.000637      0.000328
     -0.76613     -0.65907     -5.73586         0.000419     -0.000283     -0.001501
     -6.71459     -0.67239     -5.74522         0.000511     -0.000187     -0.001259
     -3.67303     -2.42323     -6.99656        -0.000516      0.000866      0.001714
     -9.62149     -2.43656     -7.00591         0.000296      0.000381      0.001188
    -12.79369     -3.72637     -8.96073         0.001031      0.000535      0.001948
     -6.84523     -3.71305     -8.95137         0.000174     -0.001090      0.000436
     -1.11814     -2.92773     -0.78163         0.000112      0.000124     -0.000533
     -7.06660     -2.94105     -0.79099         0.000030      0.000121     -0.000584
    -10.04720     -6.30780     -1.34982         0.001169      0.000080     -0.000596
     -4.09874     -6.29448     -1.34046         0.001324      0.000133     -0.000639
    -12.99394     -7.51756     -3.15760        -0.000305     -0.000346     -0.000465
     -7.04547     -7.50423     -3.14824        -0.000279     -0.000358     -0.000655
     -4.13674     -2.51168     -3.04320         0.000015      0.000263      0.000004
    -10.08521     -2.52501     -3.05256         0.000133      0.000190      0.000012
     -3.88857      0.13028    -14.97850        -0.000883      0.000383      0.000886
     -9.83703      0.11695    -14.98786        -0.001575      0.000334      0.000913
     -9.77235     -4.10595    -14.26846         0.000022     -0.000067      0.000564
     -3.82388     -4.09262    -14.25910        -0.001113      0.000253     -0.000452
    -10.01939     -6.50425     -9.23642        -0.000087     -0.000900      0.000242
     -4.07093     -6.49093     -9.22706        -0.000765     -0.001476      0.000050
     -3.95415     -0.67389    -10.49597         0.000728      0.000582      0.000669
     -9.90261     -0.68722    -10.50533         0.000316      0.000515      0.000601
    -12.97046     -2.29091    -16.32718         0.000600     -0.000194      0.001298
     -7.02200     -2.27759    -16.31782         0.000931     -0.000414      0.001162
     -3.80992      3.53281    -16.75638        -0.001180     -0.000478     -0.002478
     -9.75838      3.51949    -16.76574        -0.001115     -0.000371     -0.002438
    -13.02130     -1.80657    -12.64993        -0.002315      0.005323     -0.005578
     -7.07284     -1.79324    -12.64057        -0.002340     -0.000496     -0.002208
     -0.96283      1.11452    -13.02560         0.001106      0.001331      0.004155
     -6.91129      1.10120    -13.03496        -0.000344      0.000127      0.003134
 -----------------------------------------------------------------------------------
    total drift:                                0.005169      0.002390     -0.013664
```

## Frequencies at the wave vectors that the supercell holds, in THz

(0.500, 0.500, 0.000): 0.69i 0.57 0.87 0.97 0.99 1.05 1.13 1.17 1.23 1.31 1.38 1.40 1.43 1.51 1.56 1.59 1.60 1.69 1.72 1.76 1.80 1.89 1.94 1.95 2.02 2.06 2.12 2.16 2.20 2.21 2.24 2.31 2.36 2.41 2.51 2.60 2.66 2.79 2.96 3.30 3.44 3.51 3.93 4.11 4.17 4.32 4.41 4.71 4.77 5.15 5.21 5.33 5.81 5.94 6.42 6.48 6.88 7.46 7.50 7.56 8.77 8.97 9.51 10.04 12.33 12.41 12.67 12.84 12.92 13.24 13.39 13.63 14.00 14.24 14.49 14.79 14.87 15.08 15.57 15.88 16.69 17.03 17.28 17.51 17.70 17.98 18.13 18.49 18.53 18.70 19.22 19.84 20.39 20.54 21.34 21.77 22.37 22.58 22.83 22.87 23.21 23.47 23.83 23.99 24.13 24.50 24.67 25.15 25.47 25.71 26.73 26.86 27.37 27.69 27.88 28.60 28.81 30.46 30.90 31.23 34.27 34.46 35.55 36.35 37.37 44.27 45.16 45.67 46.11 47.26 47.58 48.17 48.47 125.82 125.97
